# Searches of neighbouring compositions: NaLi6Cr8CuO28

DFT here is VASP in r²SCAN+rVV10. “The potential” is a learned interatomic potential.

NaLiCr2O7, as DFT relaxed it:
P-1; a 5.544, b 5.578, c 9.681, α 101.1, β 97.7, γ 97.9
Na 2i 0.218 0.813 0.978
Li 2i 0.234 0.875 0.478
Cr 2i 0.648 0.696 0.707
Cr 2i 0.227 0.286 0.786
O 2i 0.751 0.479 0.611
O 2i 0.403 0.147 0.879
O 2i 0.571 0.893 0.614
O 2i 0.007 0.357 0.869
O 2i 0.613 0.425 0.226
O 2i 0.882 0.885 0.370
O 2i 0.147 0.165 0.157
Na has 7 O at 2.29–2.61 Å; Li has 5 O at 1.99–2.11 Å; Cr has 4 O at 1.59–1.77 Å.

The relaxation of NaLiCr2O7 on the coarser k-mesh, printed by the script:
step   energy/eV  volume/Å³  force/(eV/Å)  pressure/GPa  cycles
   1  -205.10515    294.411        0.5136         -2.83      12
   2  -205.12822    288.557        0.5038        -2.075      15
   3  -205.17205    286.741        0.0961        -0.152      13
   4  -205.17534    287.046        0.0612          0.08      12
   5  -205.17624    287.006        0.0106        -0.094      12

VASP's OSZICAR for NaLiCr2O7, on the final 4×4×3 k-mesh:
       N       E                     dE             d eps       ncg     rms          rms(c)
DAV:   1    -0.206170078002E+03   -0.20617E+03   -0.45119E+00 10180   0.393E+01    0.837E+00
DAV:   2    -0.207549062265E+03   -0.13790E+01   -0.40894E+00 10672   0.746E+01    0.133E+01
DAV:   3    -0.205246995891E+03    0.23021E+01   -0.13952E+00 10080   0.471E+01    0.266E+00
DAV:   4    -0.205173305914E+03    0.73690E-01   -0.21507E-01 10928   0.765E+00    0.981E-01
DAV:   5    -0.205178993380E+03   -0.56875E-02   -0.80072E-02 10736   0.332E+00    0.817E-01
DAV:   6    -0.205177972263E+03    0.10211E-02   -0.14862E-02 10480   0.284E+00    0.481E-01
DAV:   7    -0.205175796585E+03    0.21757E-02   -0.33287E-03 10840   0.136E+00    0.173E-01
DAV:   8    -0.205175747278E+03    0.49307E-04   -0.14732E-03 10560   0.372E-01    0.708E-02
DAV:   9    -0.205175744828E+03    0.24492E-05   -0.17035E-04  9048   0.156E-01    0.414E-02
DAV:  10    -0.205175732529E+03    0.12299E-04   -0.27689E-05  6184   0.128E-01    0.122E-02
DAV:  11    -0.205175740866E+03   -0.83375E-05   -0.64962E-05  6472   0.667E-02    0.990E-03
DAV:  12    -0.205175739234E+03    0.16321E-05   -0.45491E-06  3952   0.367E-02
   1 F= -.20517574E+03 E0= -.20517574E+03  d E =-.301030E-21

Na2Cr2CuO8, as DFT relaxed it:
P-1; a 5.270, b 6.038, c 10.785, α 95.1, β 100.0, γ 111.6
Na 2i 0.422 0.163 0.710
Na 2i 0.006 0.419 0.632
Cr 2i 0.388 0.700 0.917
Cr 2i 0.653 0.782 0.612
Cu 2i 0.002 0.119 0.889
O 2i 0.717 0.291 0.952
O 2i 0.750 0.831 0.946
O 2i 0.263 0.849 0.826
O 2i 0.261 0.411 0.845
O 2i 0.680 0.567 0.686
O 2i 0.209 0.212 0.510
O 2i 0.815 0.054 0.714
O 2i 0.326 0.741 0.565
Na has 6 or 7 O at 2.32–2.69 Å; Cr has 4 O at 1.60–1.73 Å; Cu has 5 O at 1.90–2.28 Å.

The relaxation of Na2Cr2CuO8 on the coarser k-mesh, printed by the script:
step   energy/eV  volume/Å³  force/(eV/Å)  pressure/GPa  cycles
   1  -239.30113    320.472        0.3722        -2.756      23
   2  -239.34769    314.091        0.3669        -1.805      13
   3  -239.35288    306.358        0.2419         0.533      13
   4  -239.38485    309.936        0.1178         0.339      15
   5  -239.38778    310.646        0.0555        -0.182      15
   6  -239.39094    309.915        0.0148        -0.007      14

VASP's OSZICAR for Na2Cr2CuO8, on the final 5×4×3 k-mesh:
       N       E                     dE             d eps       ncg     rms          rms(c)
DAV:   1     0.534998204175E+04    0.53500E+04   -0.94074E+04 16968   0.228E+03
DAV:   2     0.952718709695E+03   -0.43973E+04   -0.42149E+04 21564   0.110E+03
DAV:   3    -0.137534756587E+03   -0.10903E+04   -0.10097E+04 29200   0.591E+02
DAV:   4    -0.350320952573E+03   -0.21279E+03   -0.20077E+03 32320   0.328E+02
DAV:   5    -0.377476840649E+03   -0.27156E+02   -0.26366E+02 32672   0.111E+02
DAV:   6    -0.380827188603E+03   -0.33503E+01   -0.32664E+01 32584   0.418E+01    0.809E+01
DAV:   7    -0.237632943999E+03    0.14319E+03   -0.10080E+02 30040   0.157E+02    0.418E+01
DAV:   8    -0.240626716613E+03   -0.29938E+01   -0.40079E+01 31976   0.686E+01    0.395E+01
DAV:   9    -0.239418436085E+03    0.12083E+01   -0.50245E+00 28784   0.399E+01    0.339E+01
DAV:  10    -0.244348550655E+03   -0.49301E+01   -0.31983E+00 31928   0.459E+01    0.291E+01
DAV:  11    -0.240081012608E+03    0.42675E+01   -0.20736E+00 28752   0.447E+01    0.138E+01
DAV:  12    -0.239355491532E+03    0.72552E+00   -0.18089E+00 30576   0.277E+01    0.338E+00
DAV:  13    -0.239395589221E+03   -0.40098E-01   -0.35201E-01 32272   0.501E+00    0.336E+00
DAV:  14    -0.239386791395E+03    0.87978E-02   -0.18750E-02 31432   0.206E+00    0.234E+00
DAV:  15    -0.239397914023E+03   -0.11123E-01   -0.42785E-02 31376   0.456E+00    0.205E+00
DAV:  16    -0.239391674098E+03    0.62399E-02   -0.15911E-02 29288   0.227E+00    0.804E-01
DAV:  17    -0.239391313023E+03    0.36107E-03   -0.46052E-03 32240   0.599E-01    0.505E-01
DAV:  18    -0.239390907743E+03    0.40528E-03   -0.27702E-03 31392   0.708E-01    0.145E-01
DAV:  19    -0.239390893010E+03    0.14733E-04   -0.80277E-04 31032   0.308E-01    0.606E-02
DAV:  20    -0.239390870536E+03    0.22474E-04   -0.14796E-04 24800   0.194E-01    0.689E-02
DAV:  21    -0.239390859787E+03    0.10749E-04   -0.75772E-05 23384   0.829E-02    0.187E-02
DAV:  22    -0.239390858074E+03    0.17125E-05   -0.98802E-06 12024   0.611E-02
   1 F= -.23939086E+03 E0= -.23939086E+03  d E =-.698033E-46  mag=     2.0001

NaLiCrO4, as DFT relaxed it:
P1; a 5.089, b 7.441, c 9.321, α 91.5, β 105.4, γ 90.1
Na 0.506 0.721 0.552
Na 0.498 0.233 0.461
Na 0.681 0.033 0.833
Na 0.328 0.512 0.168
Li 0.815 0.170 0.225
Li 0.200 0.739 0.817
Li 0.185 0.352 0.766
Li 0.817 0.811 0.216
Cr 0.259 0.004 0.086
Cr 0.745 0.534 0.915
Cr 0.011 0.505 0.422
Cr 0.007 0.009 0.571
O 0.756 0.572 0.090
O 0.938 0.004 0.098
O 0.336 0.020 0.588
O 0.581 0.701 0.818
O 0.422 0.189 0.159
O 0.207 0.480 0.590
O 0.910 0.178 0.662
O 0.415 0.830 0.170
O 0.063 0.527 0.899
O 0.684 0.503 0.413
O 0.253 0.986 0.910
O 0.826 0.018 0.397
O 0.104 0.692 0.361
O 0.082 0.340 0.317
O 0.585 0.344 0.859
O 0.937 0.821 0.642
Na has 5 to 8 O at 2.25–2.84 Å; Li has 4 or 5 O at 1.87–2.25 Å; Cr has 4 O at 1.62–1.67 Å.

The relaxation of NaLiCrO4 on the coarser k-mesh, printed by the script:
step   energy/eV  volume/Å³  force/(eV/Å)  pressure/GPa  cycles
   1  -247.00849    351.756        0.3677        -2.047      14
   2   -247.0382    344.759        0.3804        -1.404      14
   3  -247.05199     337.59        0.1376         0.545      14
   4  -247.06334    340.282        0.1779         0.455      14
   5  -247.07196    341.227        0.0555        -0.094      12
   6  -247.07097    340.535        0.0535        -0.112      10
   7   -247.0732    340.179        0.0193          0.11      13

VASP's OSZICAR for NaLiCrO4, on the final 5×3×3 k-mesh:
       N       E                     dE             d eps       ncg     rms          rms(c)
DAV:   1    -0.250731286335E+03   -0.25073E+03   -0.66749E+00 10216   0.651E+01    0.144E+01
DAV:   2    -0.254442090160E+03   -0.37108E+01   -0.12281E+01 10368   0.907E+01    0.270E+01
DAV:   3    -0.247116643531E+03    0.73254E+01   -0.68495E+00 10232   0.705E+01    0.324E+00
DAV:   4    -0.247134472228E+03   -0.17829E-01   -0.16540E+00 11704   0.771E+00    0.238E+00
DAV:   5    -0.247082542061E+03    0.51930E-01   -0.81728E-02 11160   0.511E+00    0.113E+00
DAV:   6    -0.247073641185E+03    0.89009E-02   -0.29034E-02 11280   0.332E+00    0.532E-01
DAV:   7    -0.247075949236E+03   -0.23081E-02   -0.11472E-02 11136   0.220E+00    0.526E-01
DAV:   8    -0.247073656297E+03    0.22929E-02   -0.40743E-03 10856   0.124E+00    0.273E-01
DAV:   9    -0.247073139602E+03    0.51670E-03   -0.10758E-03 10768   0.584E-01    0.134E-01
DAV:  10    -0.247073009199E+03    0.13040E-03   -0.78956E-04 10496   0.527E-01    0.705E-02
DAV:  11    -0.247072949493E+03    0.59706E-04   -0.14873E-04 10472   0.236E-01    0.251E-02
DAV:  12    -0.247072935638E+03    0.13855E-04   -0.15123E-05  6096   0.965E-02    0.123E-02
DAV:  13    -0.247072924655E+03    0.10982E-04   -0.38073E-05  6664   0.109E-01    0.142E-02
DAV:  14    -0.247072921813E+03    0.28421E-05   -0.31172E-05  5416   0.631E-02
   1 F= -.24707292E+03 E0= -.24707292E+03  d E =-.139929E-78

NaLi3Cr4O14, as DFT relaxed it:
P1; a 4.712, b 5.575, c 10.830, α 98.3, β 97.7, γ 100.4
Na 0.544 0.679 0.124
Li 0.491 0.327 0.338
Li 0.499 0.355 0.834
Li 0.576 0.599 0.605
Cr 0.072 0.783 0.414
Cr 0.898 0.201 0.110
Cr 0.068 0.800 0.891
Cr 0.926 0.196 0.616
O 0.304 0.612 0.449
O 0.229 0.018 0.363
O 0.799 0.629 0.310
O 0.210 0.368 0.180
O 0.947 0.915 0.031
O 0.691 0.121 0.209
O 0.738 0.351 0.014
O 0.267 0.602 0.923
O 0.261 0.023 0.844
O 0.786 0.671 0.785
O 0.254 0.359 0.662
O 0.931 0.886 0.551
O 0.760 0.174 0.733
O 0.749 0.328 0.516
Na has 6 O at 2.28–2.52 Å; Li has 5 or 6 O at 2.00–2.29 Å; Cr has 4 O at 1.59–1.78 Å.

The relaxation of NaLi3Cr4O14 on the coarser k-mesh, printed by the script:
step   energy/eV  volume/Å³  force/(eV/Å)  pressure/GPa  cycles
   1  -205.94397    276.947        0.5614        -2.821      15
   2  -205.95361    271.442        0.5474         -2.01      14
   3  -206.00523    272.022        0.0326         0.057      13
   4  -206.00692    273.109          0.04        -0.028      14

VASP's OSZICAR for NaLi3Cr4O14, on the final 5×4×2 k-mesh:
       N       E                     dE             d eps       ncg     rms          rms(c)
DAV:   1    -0.208602419788E+03   -0.20860E+03   -0.53308E+00  8924   0.610E+01    0.134E+01
DAV:   2    -0.213586850514E+03   -0.49844E+01   -0.11020E+01  8072   0.118E+02    0.267E+01
DAV:   3    -0.206102950693E+03    0.74839E+01   -0.59858E+00  7600   0.884E+01    0.356E+00
DAV:   4    -0.206025704676E+03    0.77246E-01   -0.96270E-01  8896   0.102E+01    0.169E+00
DAV:   5    -0.206009556809E+03    0.16148E-01   -0.82442E-02  9248   0.426E+00    0.101E+00
DAV:   6    -0.206007481748E+03    0.20751E-02   -0.26028E-02  9112   0.364E+00    0.607E-01
DAV:   7    -0.206007775327E+03   -0.29358E-03   -0.55756E-03  9328   0.870E-01    0.365E-01
DAV:   8    -0.206006961421E+03    0.81391E-03   -0.12011E-03  8912   0.106E+00    0.142E-01
DAV:   9    -0.206006885487E+03    0.75935E-04   -0.52650E-04  9048   0.609E-01    0.876E-02
DAV:  10    -0.206006829958E+03    0.55528E-04   -0.16297E-04  8384   0.329E-01    0.261E-02
DAV:  11    -0.206006845958E+03   -0.15999E-04   -0.28561E-05  5224   0.765E-02    0.181E-02
DAV:  12    -0.206006863647E+03   -0.17689E-04   -0.85323E-06  3184   0.672E-02    0.675E-03
DAV:  13    -0.206006866771E+03   -0.31237E-05   -0.72968E-06  3168   0.424E-02
   1 F= -.20600687E+03 E0= -.20600687E+03  d E =-.103362E-23

O, as DFT relaxed it:
C2/m; a 5.628, b 3.272, c 4.215, α 90.0, β 121.6, γ 90.0
O 4i 0.521 0.500 0.156
O–O contacts of 1.21 Å.

The relaxation of O on the coarser k-mesh, printed by the script:
step  energy/eV  volume/Å³  force/(eV/Å)  pressure/GPa  cycles
   1    -11.602     37.096        1.6861          -3.3      19
   2   -11.6032     36.359        1.6812        -3.323      12
   3   -11.6108     32.084        1.4125         -2.62      13
   4  -11.61164     31.813        1.3278         3.004      12
   5  -11.62405     36.474        0.3525        -0.935      14
   6  -11.62739     34.811        0.1658        -0.515      12
   7  -11.62689     31.366        0.0635          0.44      13
   8  -11.63092     33.064        0.2554        -0.515      13
   9  -11.63252     32.194          0.31        -0.506      11
  10  -11.63317      32.34        0.2846         0.635      12
  11  -11.63546     32.888        0.1296        -0.302      12
  12  -11.63578     32.996        0.1049        -0.259      11
  13  -11.63597     33.188        0.0408        -0.013      12
  14  -11.63599     33.132        0.0681        -0.212      12
  15  -11.63602     33.067        0.0033        -0.077      12

VASP's OSZICAR for O, on the final 13×12×9 k-mesh:
       N       E                     dE             d eps       ncg     rms          rms(c)
DAV:   1     0.924235187546E+02    0.92424E+02   -0.59968E+03 53452   0.733E+02
DAV:   2    -0.907791549631E+01   -0.10150E+03   -0.86574E+02 66642   0.289E+02
DAV:   3    -0.157691580353E+02   -0.66912E+01   -0.65895E+01 77135   0.691E+01
DAV:   4    -0.158821616989E+02   -0.11300E+00   -0.11291E+00 70098   0.115E+01
DAV:   5    -0.158847937027E+02   -0.26320E-02   -0.26316E-02 74327   0.192E+00
DAV:   6    -0.158848735420E+02   -0.79839E-04   -0.79832E-04 71868   0.349E-01    0.607E+00
DAV:   7    -0.115517171239E+02    0.43332E+01   -0.76151E-01 62070   0.124E+01    0.411E+00
DAV:   8    -0.116418191329E+02   -0.90102E-01   -0.29687E-01 72993   0.553E+00    0.193E+00
DAV:   9    -0.116138669820E+02    0.27952E-01   -0.87754E-02 82262   0.281E+00    0.983E-01
DAV:  10    -0.116348087841E+02   -0.20942E-01   -0.29323E-02 63256   0.196E+00    0.320E-01
DAV:  11    -0.116356508221E+02   -0.84204E-03   -0.21245E-03 70067   0.524E-01    0.127E-01
DAV:  12    -0.116357506184E+02   -0.99796E-04   -0.32597E-04 62289   0.226E-01    0.687E-02
DAV:  13    -0.116358714025E+02   -0.12078E-03   -0.10593E-04 60684   0.107E-01    0.123E-02
DAV:  14    -0.116358758479E+02   -0.44454E-05   -0.63748E-06 76452   0.201E-02    0.783E-03
DAV:  15    -0.116358775286E+02   -0.16807E-05   -0.58867E-06 61994   0.245E-02    0.395E-03
DAV:  16    -0.116358774535E+02    0.75158E-07   -0.82432E-07 63200   0.829E-03
   1 F= -.11635877E+02 E0= -.11635877E+02  d E =-.857000E-19  mag=     2.0000

The lowest states of the two searches for NaLiCr2O7, in the potential:
group  atoms  Å³/atom  meV/atom
P-1       22    13.38       0.0
P-1       22    13.39       0.0
P-1       22    13.12       0.0
P-1       22    13.12       0.0
P-1       22    13.39       1.7
P-1       22    13.39       1.7
P1        11    13.06       1.7
P1        11    13.06       1.7
C2        44    13.01       2.4
P1        33    13.01       2.5
P1        33    13.01       2.5
P21       22    12.98       2.9

The lowest of them:
P-1; a 5.596, b 5.643, c 9.705, α 100.8, β 97.7, γ 97.5
Na 2i 0.222 0.818 0.976
Li 2i 0.236 0.882 0.477
Cr 2i 0.639 0.692 0.710
Cr 2i 0.225 0.288 0.786
O 2i 0.733 0.467 0.617
O 2i 0.406 0.150 0.875
O 2i 0.570 0.888 0.614
O 2i 0.003 0.344 0.869
O 2i 0.625 0.417 0.221
O 2i 0.880 0.876 0.373
O 2i 0.155 0.174 0.155
Na has 7 O at 2.32–2.74 Å; Li has 5 O at 1.99–2.14 Å; Cr has 4 O at 1.60–1.78 Å.

The lowest states of the two searches for NaLi3Cr4O14, in the potential:
group  atoms  Å³/atom  meV/atom
P1        22    12.59       0.0
P1        22    12.59       0.0
P-1       44    12.69       1.2
P1        44    12.61       1.7
P-1       44    13.46       2.0
P1        22    12.58       2.0
P1        22    12.59       2.0
Pc        44    12.60       2.1
P1        22    12.62       2.1
P1        22    12.62       2.1
P1        22    12.56       2.2
P1        44    12.59       2.4

The lowest of them:
P1; a 4.712, b 5.610, c 10.907, α 98.2, β 97.5, γ 100.4
Na 0.547 0.675 0.121
Li 0.491 0.327 0.339
Li 0.495 0.358 0.831
Li 0.590 0.611 0.603
Cr 0.068 0.783 0.415
Cr 0.901 0.196 0.110
Cr 0.066 0.801 0.892
Cr 0.926 0.196 0.614
O 0.302 0.612 0.449
O 0.226 0.022 0.367
O 0.796 0.631 0.310
O 0.214 0.364 0.179
O 0.946 0.905 0.035
O 0.691 0.123 0.211
O 0.742 0.341 0.012
O 0.268 0.602 0.919
O 0.258 0.030 0.849
O 0.782 0.676 0.785
O 0.257 0.356 0.658
O 0.922 0.881 0.553
O 0.761 0.181 0.733
O 0.748 0.328 0.514
Na has 6 O at 2.30–2.50 Å; Li has 5 or 6 O at 2.01–2.24 Å; Cr has 4 O at 1.60–1.79 Å.

The lowest states of the two searches for Li3Cr4CuO14, in the potential:
group  atoms  Å³/atom  meV/atom
P-1       44    12.88       0.0
P1        44    12.87       0.0
P1        44    12.87       0.8
P-1       44    12.90       0.8
C2        44    12.87       0.9
P-1       44    12.88       0.9
P-1       44    12.89       1.1
P1        44    12.88       1.3
P1        44    12.88       1.4
C2        44    12.87       1.4
P1        44    12.87       1.5
P-1       44    12.90       1.6

The lowest of them:
P-1; a 5.494, b 5.569, c 18.605, α 89.7, β 90.0, γ 84.7
Li 2i 0.358 0.991 0.239
Li 2i 0.852 0.483 0.739
Li 2i 0.739 0.608 0.511
Cr 2i 0.574 0.395 0.895
Cr 2i 0.139 0.808 0.857
Cr 2i 0.066 0.892 0.395
Cr 2i 0.645 0.313 0.356
Cu 2i 0.233 0.131 0.004
O 2i 0.726 0.586 0.939
O 2i 0.339 0.951 0.816
O 2i 0.524 0.162 0.949
O 2i 0.905 0.789 0.805
O 2i 0.736 0.480 0.123
O 2i 0.945 0.047 0.066
O 2i 0.300 0.693 0.181
O 2i 0.206 0.088 0.438
O 2i 0.845 0.452 0.313
O 2i 0.046 0.654 0.445
O 2i 0.406 0.297 0.305
O 2i 0.234 0.985 0.625
O 2i 0.430 0.548 0.569
O 2i 0.791 0.179 0.680
Li has 5 O at 1.97–2.15 Å; Cr has 4 O at 1.60–1.81 Å; Cu has 5 O at 1.92–2.19 Å.

The lowest states of the two searches for LiCr2CuO7, in the potential:
group  atoms  Å³/atom  meV/atom
P-1       22    11.77       0.0
P-1       22    11.77       0.0
P-1       22    11.88       3.5
P-1       22    11.87       3.5
P1        22    11.76       3.8
P1        22    11.76       3.8
P1        22    11.76       8.9
P1        22    11.76       8.9
P1        22    11.80      11.3
P1        22    11.80      11.3
P1        22    11.38      12.5
P1        22    11.76      14.0

The lowest of them:
P-1; a 5.073, b 5.227, c 10.516, α 101.9, β 99.5, γ 103.1
Li 2i 0.502 0.859 0.104
Cr 2i 0.080 0.366 0.663
Cr 2i 0.854 0.798 0.883
Cu 2i 0.379 0.226 0.406
O 2i 0.329 0.431 0.573
O 2i 0.629 0.904 0.775
O 2i 0.803 0.127 0.569
O 2i 0.272 0.484 0.088
O 2i 0.990 0.650 0.720
O 2i 0.211 0.959 0.974
O 2i 0.197 0.261 0.786
Li has 5 O at 1.90–2.07 Å; Cr has 4 or 5 O at 1.58–2.03 Å, not counting any longer bonds; Cu has 4 O at 1.87–1.99 Å.

The lowest states of the two searches for Cr2Cu2O7, in the potential:
group  atoms  Å³/atom  meV/atom
P-1       22    11.90       0.0
P-1       22    11.90       0.0
P-1       22    11.71       3.4
P-1       22    11.71       3.4
P-1       22    11.66       6.7
P-1       22    11.61      10.6
P-1       22    11.61      10.7
P-1       22    11.73      12.5
P-1       22    11.73      12.5
P-1       22    12.02      16.4
P-1       22    12.01      16.4
P1        22    11.80      18.4

The lowest of them:
P-1; a 5.304, b 6.643, c 7.935, α 85.8, β 82.1, γ 71.1
Cr 2i 0.243 0.826 0.991
Cr 2i 0.277 0.307 0.347
Cu 2i 0.152 0.829 0.374
Cu 2i 0.797 0.676 0.101
O 2i 0.409 0.792 0.173
O 2i 0.147 0.614 0.945
O 2i 0.416 0.239 0.151
O 2i 0.921 0.441 0.665
O 2i 0.105 0.133 0.421
O 2i 0.506 0.292 0.463
O 2i 0.110 0.071 0.871
Cr has 4 or 5 O at 1.60–1.98 Å, not counting any longer bonds; Cu has 4 or 5 O at 1.91–2.27 Å.

The lowest states of the two searches for Li2Cr2O7, in the potential:
group  atoms  Å³/atom  meV/atom
P-1       22    12.05       0.0
P-1       22    12.05       0.0
C2/c      22    12.90       1.8
C2/c      22    12.90       1.8
P-1       22    12.35       3.1
P-1       22    12.49       3.6
P-1       22    12.48       3.6
P1        22    12.46       3.7
P-1       22    12.66       4.4
P-1       22    12.66       4.4
P-1       22    11.98       4.4
P1        11    12.12       4.8

The lowest of them:
P-1; a 5.151, b 5.747, c 9.227, α 98.8, β 95.6, γ 98.3
Li 2i 0.737 0.878 0.978
Li 2i 0.750 0.814 0.461
Cr 2i 0.710 0.275 0.302
Cr 2i 0.850 0.321 0.783
O 2i 0.394 0.797 0.341
O 2i 0.771 0.540 0.891
O 2i 0.932 0.118 0.877
O 2i 0.105 0.872 0.605
O 2i 0.448 0.304 0.379
O 2i 0.630 0.139 0.132
O 2i 0.124 0.427 0.690
Li has 5 O at 1.99–2.11 Å; Cr has 4 O at 1.60–1.80 Å.

The lowest states of the two searches for NaLiCrO4, in the potential:
group    atoms  Å³/atom  meV/atom
P1          28    12.56       0.0
P212121     28    12.56       1.3
P212121     28    12.56       1.3
P21         28    12.55       1.6
P212121     28    13.03       1.9
P212121     28    13.03       1.9
P21/c       28    12.51       2.9
P21/c       28    12.51       2.9
P21/c       28    12.47       3.0
P21/c       28    12.47       3.0
P21/c       28    12.87       3.8
Cmcm        14    12.32       4.0

The lowest of them:
P1; a 5.098, b 7.568, c 9.465, α 88.7, β 74.5, γ 89.9
Na 0.040 0.728 0.457
Na 0.977 0.242 0.526
Na 0.159 0.035 0.161
Na 0.832 0.504 0.838
Li 0.407 0.163 0.769
Li 0.620 0.740 0.184
Li 0.582 0.361 0.239
Li 0.383 0.801 0.798
Cr 0.825 0.997 0.907
Cr 0.169 0.536 0.092
Cr 0.409 0.504 0.585
Cr 0.569 0.014 0.420
O 0.333 0.576 0.921
O 0.160 0.000 0.897
O 0.255 0.023 0.405
O 0.235 0.698 0.192
O 0.730 0.182 0.842
O 0.377 0.475 0.418
O 0.756 0.177 0.324
O 0.757 0.830 0.816
O 0.834 0.529 0.107
O 0.729 0.499 0.591
O 0.656 0.971 0.080
O 0.580 0.033 0.591
O 0.267 0.693 0.642
O 0.231 0.345 0.691
O 0.275 0.348 0.146
O 0.705 0.824 0.357
Na has 6 to 8 O at 2.27–2.92 Å; Li has 4 O at 1.88–2.02 Å; Cr has 4 O at 1.63–1.68 Å.

The lowest states of the two searches for Li2Cr2CuO8, in the potential:
group  atoms  Å³/atom  meV/atom
C2/c      26    10.64       0.0
C2/m      26    10.65       0.1
P-1       13    10.62       0.2
P-1       13    10.62       0.2
P-1       26    10.69       1.5
P-1       26    10.69       1.5
P-1       26    10.65       2.0
C2        13    10.62       2.4
C2        13    10.62       2.4
C2221     26    10.63       3.0
P21/c     26    10.54       3.3
P1        26    10.60       4.7

The lowest of them:
C2/c; a 9.938, b 5.954, c 10.228, α 90.0, β 114.0, γ 90.0
Li 4a 0.000 0.000 0.000
Li 4e 0.500 0.756 0.750
Cr 8f 0.193 0.505 0.062
Cu 4e 0.500 0.247 0.750
O 8f 0.368 0.783 0.879
O 8f 0.619 0.014 0.883
O 8f 0.140 0.275 0.111
O 8f 0.118 0.987 0.872
Li has 6 O at 2.07–2.22 Å; Cr has 4 O at 1.61–1.72 Å; Cu has 4 O at 1.95–1.96 Å.

The lowest states of the two searches for Na2Cr2CuO8, in the potential:
group  atoms  Å³/atom  meV/atom
P-1       26    12.33       0.0
P-1       13    12.83       0.9
P-1       13    12.83       0.9
P-1       13    13.12       2.0
P-1       13    13.12       2.0
P21/m     26    12.26       2.5
P21/m     26    12.26       2.5
C2/m      13    12.66       3.1
C2/m      13    12.66       3.1
Fddd      26    13.68       3.5
Fddd      26    13.68       3.5
C2/m      13    13.52       4.0

The lowest of them:
P-1; a 5.370, b 6.088, c 10.925, α 94.8, β 100.6, γ 112.2
Na 2i 0.434 0.170 0.714
Na 2i 0.003 0.403 0.629
Cr 2i 0.391 0.699 0.916
Cr 2i 0.651 0.780 0.613
Cu 2i 0.005 0.116 0.887
O 2i 0.712 0.296 0.955
O 2i 0.751 0.835 0.948
O 2i 0.269 0.851 0.827
O 2i 0.264 0.411 0.842
O 2i 0.693 0.568 0.683
O 2i 0.219 0.203 0.511
O 2i 0.808 0.052 0.715
O 2i 0.323 0.727 0.568
Na has 6 or 7 O at 2.32–2.81 Å; Cr has 4 O at 1.61–1.74 Å; Cu has 4 O at 1.91–2.00 Å.

The lowest states of the two searches for Li2Cr4CuO14, in the potential:
group  atoms  Å³/atom  meV/atom
P-1       42    12.35       0.0
P-1       42    12.32       0.5
P-1       42    12.33       0.6
P1        63    12.31       1.7
P-1       42    12.38       2.1
P1        42    12.37       2.2
P1        63    12.32       2.8
P-1       21    12.34       2.9
P1        21    12.40       3.1
P-1       63    12.31       3.4
P1        21    12.14       3.6
P1        42    12.36       3.9

The lowest of them:
P-1; a 7.672, b 8.304, c 9.859, α 96.0, β 106.9, γ 116.3
Li 2i 0.833 0.080 0.427
Li 1g 0.000 0.500 0.500
Li 1c 0.000 0.500 0.000
Cr 2i 0.528 0.807 0.582
Cr 2i 0.844 0.684 0.230
Cr 2i 0.532 0.805 0.075
Cr 2i 0.837 0.676 0.733
Cu 2i 0.839 0.073 0.923
O 2i 0.667 0.000 0.715
O 2i 0.967 0.873 0.361
O 2i 0.608 0.841 0.448
O 2i 0.584 0.636 0.143
O 2i 0.839 0.514 0.295
O 2i 0.721 0.260 0.473
O 2i 0.955 0.706 0.105
O 2i 0.653 0.990 0.207
O 2i 0.976 0.870 0.872
O 2i 0.623 0.853 0.943
O 2i 0.580 0.639 0.653
O 2i 0.826 0.502 0.792
O 2i 0.719 0.270 0.986
O 2i 0.939 0.696 0.609
Li has 5 or 6 O at 2.04–2.15 Å; Cr has 4 O at 1.59–1.77 Å; Cu has 5 O at 1.93–2.31 Å.

The lowest states of the two searches for Cr2CuO7, in the potential:
group  atoms  Å³/atom  meV/atom
P-1       20    14.27       0.0
P-1       20    14.28       0.0
P-1       20    14.09       2.3
P-1       20    14.09       2.3
P-1       20    14.03       2.6
P-1       20    14.14       2.9
C2/c      20    13.73       3.6
P1        20    14.06       4.3
P1        20    13.79       5.8
P-1       20    13.22       6.0
P21/c     20    13.59       7.1
P21/c     20    13.59       7.1

The lowest of them:
P-1; a 5.637, b 7.436, c 7.453, α 113.2, β 95.5, γ 90.7
Cr 2i 0.348 0.697 0.785
Cr 2i 0.244 0.232 0.688
Cu 2i 0.820 0.982 0.814
O 2i 0.330 0.482 0.825
O 2i 0.458 0.104 0.716
O 2i 0.852 0.152 0.092
O 2i 0.812 0.806 0.544
O 2i 0.290 0.650 0.559
O 2i 0.004 0.176 0.765
O 2i 0.616 0.801 0.866
Cr has 4 O at 1.58–1.76 Å; Cu has 5 O at 1.92–2.29 Å.

The lowest states of the two searches for Cr3CuO8, in the potential:
group  atoms  Å³/atom  meV/atom
Pnnm      24    11.58       0.0
Pnnm      24    11.58       0.0
P21/c     24    11.50       4.4
P21/c     24    11.50       4.4
C2/m      12    11.62       5.9
C2/m      12    11.62       5.9
Imm2      24    11.47       7.0
P21/c     24    12.01       7.9
P21/c     24    12.00       7.9
Cm        24    11.47       9.5
Pm        24    11.53      14.7
Amm2      24    11.42      15.1

The lowest of them:
Pnnm; a 6.220, b 8.123, c 5.499, α 90.0, β 90.0, γ 90.0
Cr 4g 0.734 0.357 0.000
Cr 2a 0.500 0.500 0.500
Cu 2d 0.500 0.000 0.000
O 8h 0.769 0.975 0.244
O 4g 0.025 0.259 0.500
O 4g 0.952 0.239 0.000
Cr has 4 or 6 O at 1.60–1.97 Å, not counting any longer bonds; Cu has 6 O at 1.96–2.15 Å.
